# Phonons of F1-1 in DFT: K6CaPbSe4O12F2

Calculated with VASP (r²SCAN+rVV10) and phonopy.

## The displacements

| Run | Atom | Displacement (Å) | Energy above the undisplaced cell (meV) | Restoring force over displacement (eV/Å²) | Electronic steps |
| --- | --- | --- | --- | --- | --- |
| 1 | O 1 | 0.0200 0.0000 0.0001 | 3.68 | 18.542 | 13 |
| 2 | O 1 | 0.0052 0.0193 −0.0000 | 4.59 | 22.540 | 13 |
| 3 | O 1 | 0.0032 0.0038 0.0194 | 1.96 | 10.041 | 13 |
| 4 | O 2 | 0.0200 0.0000 0.0001 | 1.91 | 11.081 | 13 |
| 5 | O 2 | 0.0052 0.0193 −0.0000 | 1.37 | 6.947 | 13 |
| 6 | O 2 | 0.0032 0.0038 0.0194 | 3.44 | 17.630 | 13 |
| 7 | O 3 | 0.0200 0.0000 0.0001 | 2.85 | 15.152 | 13 |
| 8 | O 3 | 0.0052 0.0193 −0.0000 | 1.10 | 4.978 | 13 |
| 9 | O 3 | 0.0032 0.0038 0.0194 | 3.16 | 15.416 | 13 |
| 10 | O 4 | 0.0200 0.0000 0.0001 | 2.37 | 13.345 | 13 |
| 11 | O 4 | 0.0052 0.0193 −0.0000 | 1.00 | 4.537 | 13 |
| 12 | O 4 | 0.0032 0.0038 0.0194 | 4.45 | 25.312 | 13 |
| 13 | O 5 | 0.0200 0.0000 0.0001 | 2.59 | 14.189 | 13 |
| 14 | O 5 | 0.0052 0.0193 −0.0000 | 0.75 | 4.292 | 13 |
| 15 | O 5 | 0.0032 0.0038 0.0194 | 3.32 | 15.503 | 13 |
| 16 | O 6 | 0.0200 0.0000 0.0001 | 2.05 | 9.863 | 13 |
| 17 | O 6 | 0.0052 0.0193 −0.0000 | 6.51 | 29.598 | 13 |
| 18 | O 6 | 0.0032 0.0038 0.0194 | 1.82 | 7.570 | 13 |
| 19 | O 7 | 0.0200 0.0000 0.0001 | 3.01 | 16.043 | 13 |
| 20 | O 7 | 0.0052 0.0193 −0.0000 | 5.64 | 28.933 | 13 |
| 21 | O 7 | 0.0032 0.0038 0.0194 | 2.27 | 10.775 | 13 |
| 22 | O 8 | 0.0200 0.0000 0.0001 | 2.71 | 14.047 | 13 |
| 23 | O 8 | 0.0052 0.0193 −0.0000 | 1.06 | 5.760 | 12 |
| 24 | O 8 | 0.0032 0.0038 0.0194 | 3.23 | 16.483 | 13 |
| 25 | O 9 | 0.0200 0.0000 0.0001 | 2.16 | 10.778 | 13 |
| 26 | O 9 | 0.0052 0.0193 −0.0000 | 1.58 | 8.015 | 13 |
| 27 | O 9 | 0.0032 0.0038 0.0194 | 2.65 | 13.959 | 13 |
| 28 | O 10 | 0.0200 0.0000 0.0001 | 1.38 | 7.708 | 13 |
| 29 | O 10 | 0.0052 0.0193 −0.0000 | 3.56 | 15.390 | 12 |
| 30 | O 10 | 0.0032 0.0038 0.0194 | 1.85 | 10.474 | 13 |
| 31 | O 11 | 0.0200 0.0000 0.0001 | 3.31 | 15.902 | 13 |
| 32 | O 11 | 0.0052 0.0193 −0.0000 | 0.86 | 4.922 | 13 |
| 33 | O 11 | 0.0032 0.0038 0.0194 | 2.81 | 14.749 | 13 |
| 34 | O 12 | 0.0200 0.0000 0.0001 | 4.75 | 22.543 | 13 |
| 35 | O 12 | 0.0052 0.0193 −0.0000 | 2.49 | 11.289 | 13 |
| 36 | O 12 | 0.0032 0.0038 0.0194 | 2.94 | 13.432 | 12 |
| 37 | O 13 | 0.0200 0.0000 0.0001 | 2.18 | 10.563 | 13 |
| 38 | O 13 | 0.0052 0.0193 −0.0000 | 6.29 | 32.497 | 12 |
| 39 | O 13 | 0.0032 0.0038 0.0194 | 1.40 | 7.773 | 13 |
| 40 | O 14 | 0.0200 0.0000 0.0001 | 2.61 | 12.969 | 13 |
| 41 | O 14 | 0.0052 0.0193 −0.0000 | 0.78 | 4.272 | 13 |
| 42 | O 14 | 0.0032 0.0038 0.0194 | 4.75 | 23.240 | 13 |
| 43 | O 15 | 0.0200 0.0000 0.0001 | 2.63 | 13.530 | 13 |
| 44 | O 15 | 0.0052 0.0193 −0.0000 | 0.64 | 4.138 | 13 |
| 45 | O 15 | 0.0032 0.0038 0.0194 | 3.08 | 15.081 | 13 |
| 46 | O 16 | 0.0200 0.0000 0.0001 | 2.51 | 11.915 | 13 |
| 47 | O 16 | 0.0052 0.0193 −0.0000 | 1.41 | 6.755 | 13 |
| 48 | O 16 | 0.0032 0.0038 0.0194 | 3.71 | 18.792 | 13 |
| 49 | O 17 | 0.0200 0.0000 0.0001 | 2.02 | 11.511 | 13 |
| 50 | O 17 | 0.0052 0.0193 −0.0000 | 1.49 | 7.687 | 13 |
| 51 | O 17 | 0.0032 0.0038 0.0194 | 2.58 | 12.828 | 13 |
| 52 | O 18 | 0.0200 0.0000 0.0001 | 3.54 | 17.416 | 13 |
| 53 | O 18 | 0.0052 0.0193 −0.0000 | 4.35 | 21.930 | 13 |
| 54 | O 18 | 0.0032 0.0038 0.0194 | 2.13 | 9.663 | 13 |
| 55 | O 19 | 0.0200 0.0000 0.0001 | 4.71 | 24.597 | 13 |
| 56 | O 19 | 0.0052 0.0193 −0.0000 | 1.85 | 9.652 | 13 |
| 57 | O 19 | 0.0032 0.0038 0.0194 | 2.76 | 14.681 | 13 |
| 58 | O 20 | 0.0200 0.0000 0.0001 | 1.47 | 7.121 | 13 |
| 59 | O 20 | 0.0052 0.0193 −0.0000 | 3.05 | 18.220 | 13 |
| 60 | O 20 | 0.0032 0.0038 0.0194 | 2.14 | 9.227 | 13 |
| 61 | O 21 | 0.0200 0.0000 0.0001 | 3.02 | 13.923 | 13 |
| 62 | O 21 | 0.0052 0.0193 −0.0000 | 0.84 | 4.458 | 13 |
| 63 | O 21 | 0.0032 0.0038 0.0194 | 2.75 | 15.542 | 13 |
| 64 | O 22 | 0.0200 0.0000 0.0001 | 2.91 | 14.291 | 12 |
| 65 | O 22 | 0.0052 0.0193 −0.0000 | 1.16 | 5.863 | 13 |
| 66 | O 22 | 0.0032 0.0038 0.0194 | 3.13 | 17.515 | 12 |
| 67 | O 23 | 0.0200 0.0000 0.0001 | 2.68 | 13.640 | 13 |
| 68 | O 23 | 0.0052 0.0193 −0.0000 | 0.83 | 4.148 | 13 |
| 69 | O 23 | 0.0032 0.0038 0.0194 | 3.01 | 14.658 | 13 |
| 70 | O 24 | 0.0200 0.0000 0.0001 | 2.84 | 14.721 | 13 |
| 71 | O 24 | 0.0052 0.0193 −0.0000 | 5.31 | 26.280 | 13 |
| 72 | O 24 | 0.0032 0.0038 0.0194 | 2.11 | 10.878 | 13 |
| 73 | F 25 | 0.0200 0.0000 0.0001 | 0.91 | 4.444 | 12 |
| 74 | F 25 | 0.0052 0.0193 −0.0000 | 0.49 | 2.476 | 12 |
| 75 | F 25 | 0.0032 0.0038 0.0194 | 0.86 | 4.418 | 13 |
| 76 | F 26 | 0.0200 0.0000 0.0001 | 0.78 | 4.090 | 13 |
| 77 | F 26 | 0.0052 0.0193 −0.0000 | 0.49 | 2.295 | 13 |
| 78 | F 26 | 0.0032 0.0038 0.0194 | 0.83 | 4.068 | 13 |
| 79 | F 27 | 0.0200 0.0000 0.0001 | 0.85 | 3.920 | 13 |
| 80 | F 27 | 0.0052 0.0193 −0.0000 | 0.36 | 2.025 | 13 |
| 81 | F 27 | 0.0032 0.0038 0.0194 | 0.83 | 3.909 | 13 |
| 82 | F 28 | 0.0200 0.0000 0.0001 | 0.87 | 4.462 | 13 |
| 83 | F 28 | 0.0052 0.0193 −0.0000 | 0.47 | 2.373 | 13 |
| 84 | F 28 | 0.0032 0.0038 0.0194 | 0.86 | 4.414 | 13 |
| 85 | K 29 | 0.0200 0.0000 0.0001 | 0.44 | 2.241 | 13 |
| 86 | K 29 | 0.0052 0.0193 −0.0000 | 0.31 | 1.523 | 12 |
| 87 | K 29 | 0.0032 0.0038 0.0194 | 0.38 | 1.823 | 13 |
| 88 | K 30 | 0.0200 0.0000 0.0001 | 0.49 | 2.362 | 13 |
| 89 | K 30 | 0.0052 0.0193 −0.0000 | 0.60 | 2.814 | 13 |
| 90 | K 30 | 0.0032 0.0038 0.0194 | 0.38 | 1.565 | 13 |
| 91 | K 31 | 0.0200 0.0000 0.0001 | 0.34 | 1.547 | 13 |
| 92 | K 31 | 0.0052 0.0193 −0.0000 | 0.29 | 1.378 | 13 |
| 93 | K 31 | 0.0032 0.0038 0.0194 | 0.36 | 2.209 | 13 |
| 94 | K 32 | 0.0200 0.0000 0.0001 | 0.49 | 2.242 | 13 |
| 95 | K 32 | 0.0052 0.0193 −0.0000 | 0.62 | 3.119 | 13 |
| 96 | K 32 | 0.0032 0.0038 0.0194 | 0.47 | 2.404 | 13 |
| 97 | K 33 | 0.0200 0.0000 0.0001 | 0.82 | 4.126 | 13 |
| 98 | K 33 | 0.0052 0.0193 −0.0000 | 1.06 | 5.546 | 13 |
| 99 | K 33 | 0.0032 0.0038 0.0194 | 0.88 | 4.339 | 13 |
| 100 | K 34 | 0.0200 0.0000 0.0001 | 0.31 | 1.701 | 13 |
| 101 | K 34 | 0.0052 0.0193 −0.0000 | 0.58 | 3.064 | 12 |
| 102 | K 34 | 0.0032 0.0038 0.0194 | 0.43 | 2.330 | 12 |
| 103 | K 35 | 0.0200 0.0000 0.0001 | 0.61 | 3.034 | 13 |
| 104 | K 35 | 0.0052 0.0193 −0.0000 | 0.35 | 1.941 | 13 |
| 105 | K 35 | 0.0032 0.0038 0.0194 | 0.34 | 1.659 | 13 |
| 106 | K 36 | 0.0200 0.0000 0.0001 | 0.46 | 2.408 | 13 |
| 107 | K 36 | 0.0052 0.0193 −0.0000 | 0.48 | 2.621 | 13 |
| 108 | K 36 | 0.0032 0.0038 0.0194 | 0.23 | 1.433 | 13 |
| 109 | K 37 | 0.0200 0.0000 0.0001 | 0.36 | 1.583 | 13 |
| 110 | K 37 | 0.0052 0.0193 −0.0000 | 0.68 | 2.970 | 13 |
| 111 | K 37 | 0.0032 0.0038 0.0194 | 0.55 | 2.391 | 13 |
| 112 | K 38 | 0.0200 0.0000 0.0001 | 0.33 | 1.556 | 13 |
| 113 | K 38 | 0.0052 0.0193 −0.0000 | 0.25 | 1.336 | 13 |
| 114 | K 38 | 0.0032 0.0038 0.0194 | 0.48 | 2.243 | 13 |
| 115 | K 39 | 0.0200 0.0000 0.0001 | 0.38 | 2.157 | 13 |
| 116 | K 39 | 0.0052 0.0193 −0.0000 | 0.66 | 3.076 | 13 |
| 117 | K 39 | 0.0032 0.0038 0.0194 | 0.54 | 2.647 | 13 |
| 118 | K 40 | 0.0200 0.0000 0.0001 | 0.83 | 4.053 | 13 |
| 119 | K 40 | 0.0052 0.0193 −0.0000 | 1.05 | 5.087 | 13 |
| 120 | K 40 | 0.0032 0.0038 0.0194 | 0.86 | 4.189 | 13 |
| 121 | Ca 41 | 0.0200 0.0000 0.0001 | 2.03 | 10.241 | 13 |
| 122 | Ca 41 | 0.0052 0.0193 −0.0000 | 1.93 | 9.703 | 13 |
| 123 | Ca 41 | 0.0032 0.0038 0.0194 | 2.19 | 10.921 | 13 |
| 124 | Ca 42 | 0.0200 0.0000 0.0001 | 2.00 | 9.985 | 13 |
| 125 | Ca 42 | 0.0052 0.0193 −0.0000 | 1.76 | 8.783 | 13 |
| 126 | Ca 42 | 0.0032 0.0038 0.0194 | 2.03 | 10.300 | 13 |
| 127 | Se 43 | 0.0200 0.0000 0.0001 | 7.25 | 35.681 | 12 |
| 128 | Se 43 | 0.0052 0.0193 −0.0000 | 7.26 | 38.602 | 12 |
| 129 | Se 43 | 0.0032 0.0038 0.0194 | 7.58 | 36.041 | 13 |
| 130 | Se 44 | 0.0200 0.0000 0.0001 | 7.70 | 36.866 | 13 |
| 131 | Se 44 | 0.0052 0.0193 −0.0000 | 6.99 | 34.794 | 13 |
| 132 | Se 44 | 0.0032 0.0038 0.0194 | 7.61 | 37.934 | 13 |
| 133 | Se 45 | 0.0200 0.0000 0.0001 | 7.58 | 36.375 | 13 |
| 134 | Se 45 | 0.0052 0.0193 −0.0000 | 6.86 | 36.937 | 13 |
| 135 | Se 45 | 0.0032 0.0038 0.0194 | 7.55 | 37.330 | 13 |
| 136 | Se 46 | 0.0200 0.0000 0.0001 | 7.89 | 37.298 | 12 |
| 137 | Se 46 | 0.0052 0.0193 −0.0000 | 7.84 | 37.487 | 13 |
| 138 | Se 46 | 0.0032 0.0038 0.0194 | 7.33 | 36.454 | 13 |
| 139 | Se 47 | 0.0200 0.0000 0.0001 | 7.47 | 37.221 | 13 |
| 140 | Se 47 | 0.0052 0.0193 −0.0000 | 7.19 | 35.214 | 13 |
| 141 | Se 47 | 0.0032 0.0038 0.0194 | 7.54 | 37.449 | 13 |
| 142 | Se 48 | 0.0200 0.0000 0.0001 | 7.49 | 36.238 | 13 |
| 143 | Se 48 | 0.0052 0.0193 −0.0000 | 7.92 | 39.998 | 13 |
| 144 | Se 48 | 0.0032 0.0038 0.0194 | 7.66 | 36.528 | 13 |
| 145 | Se 49 | 0.0200 0.0000 0.0001 | 6.88 | 34.928 | 13 |
| 146 | Se 49 | 0.0052 0.0193 −0.0000 | 7.80 | 35.306 | 13 |
| 147 | Se 49 | 0.0032 0.0038 0.0194 | 7.03 | 35.735 | 13 |
| 148 | Se 50 | 0.0200 0.0000 0.0001 | 7.41 | 37.352 | 13 |
| 149 | Se 50 | 0.0052 0.0193 −0.0000 | 7.28 | 36.772 | 13 |
| 150 | Se 50 | 0.0032 0.0038 0.0194 | 7.45 | 38.181 | 13 |
| 151 | Pb 51 | 0.0200 0.0000 0.0001 | 0.93 | 5.431 | 13 |
| 152 | Pb 51 | 0.0052 0.0193 −0.0000 | 1.11 | 6.848 | 13 |
| 153 | Pb 51 | 0.0032 0.0038 0.0194 | 1.18 | 6.683 | 13 |
| 154 | Pb 52 | 0.0200 0.0000 0.0001 | 1.24 | 5.637 | 13 |
| 155 | Pb 52 | 0.0052 0.0193 −0.0000 | 1.59 | 7.052 | 13 |
| 156 | Pb 52 | 0.0032 0.0038 0.0194 | 1.46 | 6.599 | 13 |
| 157 | O 1 | −0.0200 −0.0000 −0.0001 | 3.50 | 17.373 | 13 |
| 158 | O 1 | −0.0052 −0.0193 0.0000 | 4.17 | 21.289 | 13 |
| 159 | O 1 | −0.0032 −0.0038 −0.0194 | 2.03 | 9.938 | 13 |
| 160 | O 2 | −0.0200 −0.0000 −0.0001 | 2.55 | 11.208 | 13 |
| 161 | O 2 | −0.0052 −0.0193 0.0000 | 1.42 | 7.049 | 13 |
| 162 | O 2 | −0.0032 −0.0038 −0.0194 | 3.79 | 18.515 | 13 |
| 163 | O 3 | −0.0200 −0.0000 −0.0001 | 3.38 | 16.006 | 13 |
| 164 | O 3 | −0.0052 −0.0193 0.0000 | 0.89 | 4.939 | 13 |
| 165 | O 3 | −0.0032 −0.0038 −0.0194 | 2.88 | 14.819 | 13 |
| 166 | O 4 | −0.0200 −0.0000 −0.0001 | 2.91 | 13.060 | 13 |
| 167 | O 4 | −0.0052 −0.0193 0.0000 | 0.80 | 4.497 | 12 |
| 168 | O 4 | −0.0032 −0.0038 −0.0194 | 5.32 | 23.580 | 13 |
| 169 | O 5 | −0.0200 −0.0000 −0.0001 | 2.94 | 13.482 | 13 |
| 170 | O 5 | −0.0052 −0.0193 0.0000 | 0.98 | 4.365 | 13 |
| 171 | O 5 | −0.0032 −0.0038 −0.0194 | 3.04 | 16.282 | 13 |
| 172 | O 6 | −0.0200 −0.0000 −0.0001 | 1.88 | 9.790 | 13 |
| 173 | O 6 | −0.0052 −0.0193 0.0000 | 5.94 | 32.721 | 13 |
| 174 | O 6 | −0.0032 −0.0038 −0.0194 | 1.17 | 7.404 | 13 |
| 175 | O 7 | −0.0200 −0.0000 −0.0001 | 3.30 | 15.473 | 13 |
| 176 | O 7 | −0.0052 −0.0193 0.0000 | 5.45 | 26.571 | 13 |
| 177 | O 7 | −0.0032 −0.0038 −0.0194 | 1.99 | 10.584 | 13 |
| 178 | O 8 | −0.0200 −0.0000 −0.0001 | 3.01 | 14.562 | 12 |
| 179 | O 8 | −0.0052 −0.0193 0.0000 | 1.27 | 5.924 | 13 |
| 180 | O 8 | −0.0032 −0.0038 −0.0194 | 3.54 | 17.368 | 13 |
| 181 | O 9 | −0.0200 −0.0000 −0.0001 | 2.22 | 11.071 | 13 |
| 182 | O 9 | −0.0052 −0.0193 0.0000 | 1.56 | 7.696 | 13 |
| 183 | O 9 | −0.0032 −0.0038 −0.0194 | 2.78 | 13.199 | 13 |
| 184 | O 10 | −0.0200 −0.0000 −0.0001 | 1.72 | 7.786 | 13 |
| 185 | O 10 | −0.0052 −0.0193 0.0000 | 2.76 | 16.251 | 13 |
| 186 | O 10 | −0.0032 −0.0038 −0.0194 | 2.33 | 10.380 | 13 |
| 187 | O 11 | −0.0200 −0.0000 −0.0001 | 2.89 | 15.097 | 13 |
| 188 | O 11 | −0.0052 −0.0193 0.0000 | 1.11 | 4.971 | 13 |
| 189 | O 11 | −0.0032 −0.0038 −0.0194 | 3.23 | 15.436 | 13 |
| 190 | O 12 | −0.0200 −0.0000 −0.0001 | 4.61 | 24.273 | 13 |
| 191 | O 12 | −0.0052 −0.0193 0.0000 | 2.05 | 11.384 | 13 |
| 192 | O 12 | −0.0032 −0.0038 −0.0194 | 2.50 | 13.761 | 13 |
| 193 | O 13 | −0.0200 −0.0000 −0.0001 | 2.05 | 10.576 | 13 |
| 194 | O 13 | −0.0052 −0.0193 0.0000 | 6.09 | 29.445 | 13 |
| 195 | O 13 | −0.0032 −0.0038 −0.0194 | 1.75 | 7.954 | 13 |
| 196 | O 14 | −0.0200 −0.0000 −0.0001 | 2.64 | 13.279 | 12 |
| 197 | O 14 | −0.0052 −0.0193 0.0000 | 0.93 | 4.288 | 13 |
| 198 | O 14 | −0.0032 −0.0038 −0.0194 | 4.86 | 24.884 | 13 |
| 199 | O 15 | −0.0200 −0.0000 −0.0001 | 2.91 | 14.158 | 13 |
| 200 | O 15 | −0.0052 −0.0193 0.0000 | 1.01 | 4.087 | 13 |
| 201 | O 15 | −0.0032 −0.0038 −0.0194 | 2.80 | 14.335 | 13 |
| 202 | O 16 | −0.0200 −0.0000 −0.0001 | 2.21 | 11.645 | 13 |
| 203 | O 16 | −0.0052 −0.0193 0.0000 | 1.26 | 6.590 | 13 |
| 204 | O 16 | −0.0032 −0.0038 −0.0194 | 3.61 | 17.852 | 13 |
| 205 | O 17 | −0.0200 −0.0000 −0.0001 | 2.50 | 11.076 | 13 |
| 206 | O 17 | −0.0052 −0.0193 0.0000 | 1.64 | 7.976 | 13 |
| 207 | O 17 | −0.0032 −0.0038 −0.0194 | 2.68 | 13.454 | 13 |
| 208 | O 18 | −0.0200 −0.0000 −0.0001 | 3.65 | 18.506 | 13 |
| 209 | O 18 | −0.0052 −0.0193 0.0000 | 4.68 | 23.247 | 13 |
| 210 | O 18 | −0.0032 −0.0038 −0.0194 | 1.76 | 9.794 | 13 |
| 211 | O 19 | −0.0200 −0.0000 −0.0001 | 4.77 | 22.862 | 13 |
| 212 | O 19 | −0.0052 −0.0193 0.0000 | 2.02 | 9.668 | 13 |
| 213 | O 19 | −0.0032 −0.0038 −0.0194 | 3.00 | 14.162 | 13 |
| 214 | O 20 | −0.0200 −0.0000 −0.0001 | 1.36 | 7.046 | 13 |
| 215 | O 20 | −0.0052 −0.0193 0.0000 | 4.00 | 17.035 | 13 |
| 216 | O 20 | −0.0032 −0.0038 −0.0194 | 1.53 | 9.106 | 13 |
| 217 | O 21 | −0.0200 −0.0000 −0.0001 | 2.69 | 14.572 | 13 |
| 218 | O 21 | −0.0052 −0.0193 0.0000 | 0.92 | 4.341 | 13 |
| 219 | O 21 | −0.0032 −0.0038 −0.0194 | 3.33 | 14.852 | 13 |
| 220 | O 22 | −0.0200 −0.0000 −0.0001 | 2.70 | 13.747 | 13 |
| 221 | O 22 | −0.0052 −0.0193 0.0000 | 1.14 | 5.692 | 12 |
| 222 | O 22 | −0.0032 −0.0038 −0.0194 | 3.70 | 16.647 | 13 |
| 223 | O 23 | −0.0200 −0.0000 −0.0001 | 2.66 | 13.092 | 13 |
| 224 | O 23 | −0.0052 −0.0193 0.0000 | 0.84 | 4.200 | 13 |
| 225 | O 23 | −0.0032 −0.0038 −0.0194 | 3.01 | 15.483 | 13 |
| 226 | O 24 | −0.0200 −0.0000 −0.0001 | 3.17 | 15.291 | 13 |
| 227 | O 24 | −0.0052 −0.0193 0.0000 | 5.68 | 28.706 | 13 |
| 228 | O 24 | −0.0032 −0.0038 −0.0194 | 2.28 | 11.039 | 13 |
| 229 | F 25 | −0.0200 −0.0000 −0.0001 | 0.90 | 4.540 | 13 |
| 230 | F 25 | −0.0052 −0.0193 0.0000 | 0.52 | 2.601 | 13 |
| 231 | F 25 | −0.0032 −0.0038 −0.0194 | 0.89 | 4.261 | 13 |
| 232 | F 26 | −0.0200 −0.0000 −0.0001 | 0.84 | 3.917 | 13 |
| 233 | F 26 | −0.0052 −0.0193 0.0000 | 0.40 | 2.127 | 13 |
| 234 | F 26 | −0.0032 −0.0038 −0.0194 | 0.83 | 4.100 | 13 |
| 235 | F 27 | −0.0200 −0.0000 −0.0001 | 0.77 | 4.176 | 13 |
| 236 | F 27 | −0.0052 −0.0193 0.0000 | 0.45 | 2.037 | 13 |
| 237 | F 27 | −0.0032 −0.0038 −0.0194 | 0.76 | 4.000 | 13 |
| 238 | F 28 | −0.0200 −0.0000 −0.0001 | 0.87 | 4.256 | 13 |
| 239 | F 28 | −0.0052 −0.0193 0.0000 | 0.48 | 2.408 | 13 |
| 240 | F 28 | −0.0032 −0.0038 −0.0194 | 0.90 | 4.363 | 13 |
| 241 | K 29 | −0.0200 −0.0000 −0.0001 | 0.46 | 2.243 | 13 |
| 242 | K 29 | −0.0052 −0.0193 0.0000 | 0.31 | 1.523 | 13 |
| 243 | K 29 | −0.0032 −0.0038 −0.0194 | 0.35 | 1.823 | 13 |
| 244 | K 30 | −0.0200 −0.0000 −0.0001 | 0.46 | 2.366 | 13 |
| 245 | K 30 | −0.0052 −0.0193 0.0000 | 0.53 | 2.811 | 13 |
| 246 | K 30 | −0.0032 −0.0038 −0.0194 | 0.24 | 1.508 | 13 |
| 247 | K 31 | −0.0200 −0.0000 −0.0001 | 0.28 | 1.544 | 13 |
| 248 | K 31 | −0.0052 −0.0193 0.0000 | 0.26 | 1.347 | 13 |
| 249 | K 31 | −0.0032 −0.0038 −0.0194 | 0.52 | 2.181 | 13 |
| 250 | K 32 | −0.0200 −0.0000 −0.0001 | 0.42 | 2.295 | 13 |
| 251 | K 32 | −0.0052 −0.0193 0.0000 | 0.64 | 3.167 | 12 |
| 252 | K 32 | −0.0032 −0.0038 −0.0194 | 0.48 | 2.401 | 13 |
| 253 | K 33 | −0.0200 −0.0000 −0.0001 | 0.84 | 4.145 | 13 |
| 254 | K 33 | −0.0052 −0.0193 0.0000 | 1.15 | 5.524 | 13 |
| 255 | K 33 | −0.0032 −0.0038 −0.0194 | 0.85 | 4.331 | 13 |
| 256 | K 34 | −0.0200 −0.0000 −0.0001 | 0.36 | 1.648 | 13 |
| 257 | K 34 | −0.0052 −0.0193 0.0000 | 0.65 | 3.069 | 13 |
| 258 | K 34 | −0.0032 −0.0038 −0.0194 | 0.50 | 2.352 | 13 |
| 259 | K 35 | −0.0200 −0.0000 −0.0001 | 0.60 | 3.034 | 13 |
| 260 | K 35 | −0.0052 −0.0193 0.0000 | 0.42 | 1.943 | 13 |
| 261 | K 35 | −0.0032 −0.0038 −0.0194 | 0.32 | 1.655 | 12 |
| 262 | K 36 | −0.0200 −0.0000 −0.0001 | 0.50 | 2.393 | 13 |
| 263 | K 36 | −0.0052 −0.0193 0.0000 | 0.56 | 2.595 | 13 |
| 264 | K 36 | −0.0032 −0.0038 −0.0194 | 0.35 | 1.467 | 13 |
| 265 | K 37 | −0.0200 −0.0000 −0.0001 | 0.29 | 1.648 | 13 |
| 266 | K 37 | −0.0052 −0.0193 0.0000 | 0.50 | 2.927 | 13 |
| 267 | K 37 | −0.0032 −0.0038 −0.0194 | 0.39 | 2.359 | 13 |
| 268 | K 38 | −0.0200 −0.0000 −0.0001 | 0.28 | 1.530 | 13 |
| 269 | K 38 | −0.0052 −0.0193 0.0000 | 0.29 | 1.376 | 12 |
| 270 | K 38 | −0.0032 −0.0038 −0.0194 | 0.42 | 2.249 | 13 |
| 271 | K 39 | −0.0200 −0.0000 −0.0001 | 0.48 | 2.154 | 13 |
| 272 | K 39 | −0.0052 −0.0193 0.0000 | 0.57 | 3.062 | 13 |
| 273 | K 39 | −0.0032 −0.0038 −0.0194 | 0.51 | 2.623 | 13 |
| 274 | K 40 | −0.0200 −0.0000 −0.0001 | 0.80 | 4.080 | 13 |
| 275 | K 40 | −0.0052 −0.0193 0.0000 | 0.99 | 5.123 | 12 |
| 276 | K 40 | −0.0032 −0.0038 −0.0194 | 0.82 | 4.222 | 13 |
| 277 | Ca 41 | −0.0200 −0.0000 −0.0001 | 2.06 | 10.253 | 13 |
| 278 | Ca 41 | −0.0052 −0.0193 0.0000 | 1.95 | 9.687 | 13 |
| 279 | Ca 41 | −0.0032 −0.0038 −0.0194 | 2.17 | 10.892 | 13 |
| 280 | Ca 42 | −0.0200 −0.0000 −0.0001 | 2.00 | 10.022 | 13 |
| 281 | Ca 42 | −0.0052 −0.0193 0.0000 | 1.76 | 8.796 | 13 |
| 282 | Ca 42 | −0.0032 −0.0038 −0.0194 | 2.09 | 10.270 | 13 |
| 283 | Se 43 | −0.0200 −0.0000 −0.0001 | 7.32 | 37.139 | 12 |
| 284 | Se 43 | −0.0052 −0.0193 0.0000 | 7.44 | 34.970 | 12 |
| 285 | Se 43 | −0.0032 −0.0038 −0.0194 | 7.11 | 37.442 | 13 |
| 286 | Se 44 | −0.0200 −0.0000 −0.0001 | 7.10 | 37.125 | 13 |
| 287 | Se 44 | −0.0052 −0.0193 0.0000 | 7.29 | 36.651 | 13 |
| 288 | Se 44 | −0.0032 −0.0038 −0.0194 | 7.57 | 37.983 | 13 |
| 289 | Se 45 | −0.0200 −0.0000 −0.0001 | 6.69 | 34.968 | 13 |
| 290 | Se 45 | −0.0052 −0.0193 0.0000 | 7.60 | 35.350 | 12 |
| 291 | Se 45 | −0.0032 −0.0038 −0.0194 | 7.10 | 35.933 | 12 |
| 292 | Se 46 | −0.0200 −0.0000 −0.0001 | 6.92 | 36.770 | 13 |
| 293 | Se 46 | −0.0052 −0.0193 0.0000 | 7.69 | 40.181 | 13 |
| 294 | Se 46 | −0.0032 −0.0038 −0.0194 | 7.27 | 36.581 | 13 |
| 295 | Se 47 | −0.0200 −0.0000 −0.0001 | 7.15 | 35.856 | 13 |
| 296 | Se 47 | −0.0052 −0.0193 0.0000 | 7.60 | 38.770 | 13 |
| 297 | Se 47 | −0.0032 −0.0038 −0.0194 | 7.18 | 36.143 | 13 |
| 298 | Se 48 | −0.0200 −0.0000 −0.0001 | 7.13 | 36.868 | 12 |
| 299 | Se 48 | −0.0052 −0.0193 0.0000 | 7.53 | 37.280 | 13 |
| 300 | Se 48 | −0.0032 −0.0038 −0.0194 | 6.94 | 36.473 | 13 |
| 301 | Se 49 | −0.0200 −0.0000 −0.0001 | 7.37 | 36.331 | 13 |
| 302 | Se 49 | −0.0052 −0.0193 0.0000 | 6.66 | 37.035 | 13 |
| 303 | Se 49 | −0.0032 −0.0038 −0.0194 | 7.57 | 37.265 | 13 |
| 304 | Se 50 | −0.0200 −0.0000 −0.0001 | 7.48 | 37.123 | 13 |
| 305 | Se 50 | −0.0052 −0.0193 0.0000 | 7.04 | 34.835 | 13 |
| 306 | Se 50 | −0.0032 −0.0038 −0.0194 | 7.81 | 38.125 | 13 |
| 307 | Pb 51 | −0.0200 −0.0000 −0.0001 | 1.31 | 5.739 | 12 |
| 308 | Pb 51 | −0.0052 −0.0193 0.0000 | 1.71 | 7.217 | 13 |
| 309 | Pb 51 | −0.0032 −0.0038 −0.0194 | 1.44 | 6.456 | 13 |
| 310 | Pb 52 | −0.0200 −0.0000 −0.0001 | 0.97 | 5.384 | 13 |
| 311 | Pb 52 | −0.0052 −0.0193 0.0000 | 1.18 | 6.801 | 13 |
| 312 | Pb 52 | −0.0032 −0.0038 −0.0194 | 1.24 | 6.872 | 13 |

## The run that the report quotes

```
DAV:   7    -0.592094525512E+03    0.39959E-04   -0.27273E-04  6608   0.119E-01    0.989E-02
DAV:   8    -0.592094520416E+03    0.50962E-05   -0.13799E-04  6024   0.690E-02    0.359E-02
DAV:   9    -0.592094520731E+03   -0.31575E-06   -0.63458E-05  6648   0.334E-02    0.333E-02
DAV:  10    -0.592094514966E+03    0.57656E-05   -0.14702E-05  5232   0.250E-02    0.150E-02
DAV:  11    -0.592094511561E+03    0.34049E-05   -0.50737E-06  3856   0.124E-02    0.345E-03
DAV:  12    -0.592094509896E+03    0.16651E-05   -0.21159E-06  3096   0.990E-03    0.602E-03
DAV:  13    -0.592094509916E+03   -0.20635E-07   -0.17706E-06  2848   0.856E-03
   1 F= -.59209451E+03 E0= -.59209451E+03  d E =-.209012E-99
```

```
  FREE ENERGIE OF THE ION-ELECTRON SYSTEM (eV)
  ---------------------------------------------------
  free  energy   TOTEN  =      -592.09450992 eV

  energy  without entropy=     -592.09450992  energy(sigma->0) =     -592.09450992
 POSITION                                       TOTAL-FORCE (eV/Angst)
 -----------------------------------------------------------------------------------
      2.10649      3.37109      7.60497         0.000148     -0.008489      0.002833
      4.18937      3.62106      9.23869         0.023924     -0.007513      0.008771
      5.66750      5.71146     13.95850         0.007645     -0.013684     -0.004206
      8.94319      8.27560     11.67107         0.020577     -0.001852      0.032454
      4.41667      7.44371     10.58568         0.010531      0.002100     -0.013448
     10.66902      9.69441     13.06290        -0.001064     -0.009296     -0.012063
      6.78636      3.94143     11.40812        -0.273885     -0.500547     -0.144128
      8.87995      4.53918     12.96327         0.084238     -0.145490      0.080434
      8.83296      5.23012     10.41344        -0.023554     -0.069931      0.015324
      5.00912      8.68238      8.31436         0.006006     -0.022610      0.013069
      6.46166      5.43966      0.03562        -0.006660      0.011281      0.011549
      6.91377      7.93288      9.97333        -0.014538     -0.004550     -0.016642
      1.40629      1.48755      0.88468        -0.005816      0.003503      0.005802
      3.17903      2.79916      2.32020        -0.000205      0.003983     -0.003011
      4.43927      4.33819      6.71301         0.007337      0.006383     -0.008291
      7.88663      7.43081      4.76097        -0.007609     -0.000887      0.001353
      3.25914      5.89990      3.54212         0.013571     -0.000864     -0.000581
      9.99651      7.72967      6.35836        -0.000494      0.004880     -0.011563
      5.22853      3.27947      3.95657         0.006964      0.002283      0.006858
      7.05423      2.34436      5.61443        -0.002528      0.028835     -0.019476
      7.75209      3.68090      3.42727        -0.009843      0.005338      0.018756
      3.24195      6.61053      0.99754        -0.003180      0.001099      0.018482
      7.69721      6.74115      7.29791         0.000174     -0.001284     -0.006158
      5.30080      7.23464      2.58790         0.007384      0.000900      0.003495
      6.16206     10.81188     12.47093         0.003200      0.004055     -0.001501
      9.37866     10.04299      8.67039         0.001697      0.002387      0.002051
      2.74507      1.08044      5.31503        -0.002500      0.003127     -0.001733
      5.95463      0.32033      1.51500         0.000061      0.000517     -0.000281
      8.36792     11.18467     14.13753        -0.004042     -0.008153      0.010171
      6.91378      4.28506      8.38320         0.001905      0.002336     -0.012704
      1.84914      2.17079     10.47683         0.007577     -0.011388     -0.004904
      4.10298      4.94811     11.72350        -0.014500      0.010116     -0.002226
      7.75520     10.35934     10.60642        -0.007763     -0.014719     -0.008574
      6.28445      8.11630     12.77994         0.009287     -0.013157     -0.004688
      7.17330      9.76198      7.02923        -0.000363      0.000906     -0.001160
      5.19539      6.82395      5.61915         0.001282      0.001245      0.003873
      5.84750      3.02342      1.19778        -0.002097     -0.000418     -0.005433
      2.97131      8.94332      3.45417        -0.001590      0.001854      0.000575
      8.00771      6.18516      2.27196         0.002543     -0.004469      0.000515
      4.42526      0.77943      3.43145        -0.000849     -0.001272      0.001690
      4.69590     11.17065     14.09902         0.004403     -0.006044      0.005864
      3.50119      9.75958      6.96766         0.001190     -0.001823      0.001268
      9.97239      8.14463     13.03126        -0.016859      0.004067     -0.033237
      3.35541      4.45141      8.03068        -0.022958      0.013718      0.000854
      5.47360      7.35495      9.26327        -0.007988      0.029824     -0.003743
      7.80940      5.18589     11.82120         0.225501      0.759804      0.039742
      2.15792      3.00831      0.96319        -0.003855      0.003003     -0.002143
      4.30113      5.95323      2.15318        -0.010703     -0.000818     -0.017880
      6.67203      3.74582      4.73483         0.007234     -0.035585      0.015893
      8.75859      6.62963      5.95954         0.002600     -0.001740      0.010743
      9.19509      7.36505      9.46088        -0.005252     -0.013129      0.030294
      2.93562      3.75874      4.50649        -0.006283     -0.007829     -0.002943
 -----------------------------------------------------------------------------------
    total drift:                               -0.004071      0.002967      0.007071
```

## Frequencies at the wave vectors that the supercell holds, in THz

Further known sources of error: the phonons' missing dipole–dipole term.
